# A search for the whole electrode reaction for F1-1: Hg2Ge3Ru3Pb4F44

Its self-consistent runs, the preliminary ones and those for corrections included. Energies and band edges depend on the cutoff and k-points, and different programs and functionals share no zero
| Program | Functional | Cutoff (eV) | Cell | Å³/atom | k-points | Energy (eV) | Pressure (GPa) | Largest force (eV/Å) |
| --- | --- | --- | --- | --- | --- | --- | --- | --- |
| VASP | r2scan+rvv10 (spin) | 500 | F8Pb2 | 13.350 | 9 | −154.47649 |  | 0.0900 |
| VASP | r2scan+rvv10 | 600 | F8Pb2 | 12.942 | 6 | −154.46395 | −0.072 | 0.0076 |
| VASP | r2scan+rvv10 | 600 | F8Pb2 | 12.942 | 27 | −154.46592 | −0.017 | 0.0076 |
| VASP | r2scan+rvv10 (spin) | 500 | Ge1Hg1F6 | 13.416 | 14 | −97.39725 |  | 0.0577 |
| VASP | r2scan+rvv10 | 600 | Ge1Hg1F6 | 12.885 | 6 | −97.40398 | 0.084 | 0.0040 |
| VASP | r2scan+rvv10 | 600 | Ge1Hg1F6 | 12.885 | 40 | −97.40650 | 0.030 | 0.0044 |
| VASP | r2scan+rvv10 (spin) | 500 | Pb1Ge1F6 | 12.766 | 12 | −107.63016 |  | 0.1399 |
| VASP | r2scan+rvv10 | 600 | Pb1Ge1F6 | 12.295 | 12 | −107.66028 | −0.018 | 0.0141 |
| VASP | r2scan+rvv10 | 600 | Pb1Ge1F6 | 12.295 | 46 | −107.66035 | 0.031 | 0.0150 |
| VASP | r2scan+rvv10 (spin) | 500 | Pb1F4 | 15.492 | 12 | −77.02953 |  | 0.0614 |
| VASP | r2scan+rvv10 | 600 | Pb1F4 | 14.198 | 9 | −77.06772 | −0.017 | 0.0001 |
| VASP | r2scan+rvv10 | 600 | Pb1F4 | 14.158 | 12 | −77.06802 | −0.025 | 0.0005 |
| VASP | r2scan+rvv10 | 600 | Pb1F4 | 14.158 | 40 | −77.06816 | −0.004 | 0.0003 |
| VASP | r2scan+rvv10 (spin) | 500 | Li1F1 | 8.176 | 20 | −13.27824 |  | 0.0000 |
| VASP | r2scan+rvv10 | 600 | Li1F1 | 7.865 | 16 | −13.28396 | 0.098 | 0.0000 |
| VASP | r2scan+rvv10 | 600 | Li1F1 | 7.865 | 56 | −13.28395 | −0.220 | 0.0000 |
| VASP | r2scan+rvv10 (spin) | 500 | Li30Ge8 | 15.769 | 3 | −242.70577 |  | 0.0355 |
| VASP | r2scan+rvv10 | 600 | Li30Ge8 | 15.877 | 4 | −242.95756 | 0.030 | 0.0120 |
| VASP | r2scan+rvv10 | 600 | Li30Ge8 | 15.877 | 10 | −242.91018 | −0.058 | 0.0190 |
| VASP | r2scan+rvv10 (spin) | 500 | Li3Hg1 | 17.050 | 12 | −61.99606 |  | 0.0000 |
| VASP | r2scan+rvv10 | 600 | Li3Hg1 | 17.019 | 18 | −61.98620 | 0.031 | 0.0000 |
| VASP | r2scan+rvv10 | 600 | Li3Hg1 | 17.032 | 18 | −61.98630 | 0.006 | 0.0000 |
| VASP | r2scan+rvv10 | 600 | Li3Hg1 | 17.032 | 163 | −61.97760 | −0.168 | 0.0000 |
| VASP | r2scan+rvv10 (spin) | 500 | Li30Pb8 | 19.322 | 3 | −579.78256 |  | 0.0607 |
| VASP | r2scan+rvv10 | 600 | Li30Pb8 | 19.120 | 4 | −580.10909 | 0.016 | 0.0137 |
| VASP | r2scan+rvv10 | 600 | Li30Pb8 | 19.120 | 8 | −580.08056 | −0.078 | 0.0127 |
| VASP | r2scan+rvv10 (spin) | 500 | Ru2 | 13.512 | 24 | −49.65230 |  | 0.0000 |
| VASP | r2scan+rvv10 (spin) | 600 | Ru2 | 13.396 | 64 | −49.70862 | 0.248 | 0.0000 |
| VASP | r2scan+rvv10 (spin) | 600 | Ru2 | 13.396 | 64 | −49.70862 | 0.246 | 0.0000 |
| VASP | r2scan+rvv10 (spin) | 500 | Ru2 | 13.396 | 120 | −49.68726 |  | 0.0000 |
| VASP | r2scan+rvv10 | 500 | Ru2 | 13.396 | 120 | −49.68726 |  | 0.0000 |
| VASP | r2scan+rvv10 | 600 | Ru2 | 13.396 | 308 | −49.71347 | 0.086 | 0.0000 |
